# A search for the voltage window for S52: Sc2Ti3Si3H30

Its self-consistent runs, the preliminary ones and those for corrections included. Energies and band edges depend on the cutoff and k-points, and different programs and functionals share no zero
| Program | Functional | Cutoff (eV) | Cell | Å³/atom | k-points | Energy (eV) | Pressure (GPa) | Largest force (eV/Å) |
| --- | --- | --- | --- | --- | --- | --- | --- | --- |
| VASP | r2scan+rvv10 (spin) | 500 | H2 | 11.780 | 30 | −6.81535 |  | 0.0908 |
| VASP | r2scan+rvv10 | 600 | H2 | 12.342 | 18 | −6.82594 | −0.005 | 0.0026 |
| VASP | r2scan+rvv10 | 600 | H2 | 92.853 | 18 | −6.81724 | 0.263 | 0.1970 |
| VASP | r2scan+rvv10 | 600 | H2 | 9.977 | 6 | −6.82717 | 0.030 | 0.0176 |
| VASP | r2scan+rvv10 | 600 | H2 | 13.197 | 22 | −6.82567 | −0.000 | 0.0004 |
| VASP | r2scan+rvv10 | 600 | H2 | 12.290 | 18 | −6.82590 | 0.002 | 0.0013 |
| VASP | r2scan+rvv10 | 600 | H2 | 12.290 | 75 | −6.82583 | −0.182 | 0.0013 |
| VASP | r2scan+rvv10 (spin) | 500 | Sc6H18 | 7.452 | 7 | −157.78281 |  | 0.0517 |
| VASP | r2scan+rvv10 | 600 | Sc6H18 | 7.340 | 7 | −157.91854 | −0.008 | 0.0097 |
| VASP | r2scan+rvv10 | 600 | Sc6H18 | 7.340 | 24 | −157.90860 | −0.092 | 0.0349 |
| VASP | r2scan+rvv10 | 600 | Sc6H18 | 7.340 | 42 | −157.91564 | −0.067 | 0.0222 |
| VASP | r2scan+rvv10 (spin) | 500 | Si4H16 | 13.736 | 10 | −89.34451 |  | 0.0574 |
| VASP | r2scan+rvv10 | 600 | Si4H16 | 12.224 | 6 | −89.45381 | 0.112 | 0.0250 |
| VASP | r2scan+rvv10 | 600 | Si4H16 | 12.224 | 30 | −89.45343 | −0.008 | 0.0248 |
| VASP | r2scan+rvv10 (spin) | 500 | Ti1H2 | 7.190 | 30 | −23.39856 |  | 0.0000 |
| VASP | r2scan+rvv10 | 600 | Ti1H2 | 7.049 | 40 | −23.42828 | −0.040 | 0.0000 |
| VASP | r2scan+rvv10 (spin) | 500 | Ti1H2 | 7.049 | 102 | −23.41273 |  | 0.0000 |
| VASP | r2scan+rvv10 | 500 | Ti1H2 | 7.049 | 102 | −23.41273 |  | 0.0000 |
| VASP | r2scan+rvv10 | 600 | Ti1H2 | 7.049 | 405 | −23.43035 | 0.011 | 0.0000 |
| VASP | r2scan+rvv10 (spin) | 500 | Li1Ti7H16 | 7.140 | 4 | −175.53213 |  | 0.0828 |
| VASP | r2scan+rvv10 (spin) | 600 | Li1Ti7H16 | 7.046 | 8 | −175.74740 | 0.013 | 0.0007 |
| VASP | r2scan+rvv10 (spin) | 600 | Li1Ti7H16 | 7.046 | 8 | −175.74742 | 0.040 | 0.0008 |
| VASP | r2scan+rvv10 | 600 | Li1Ti7H16 | 7.046 | 20 | −175.75736 | −0.013 | 0.0020 |
| VASP | r2scan+rvv10 (spin) | 500 | Ti1Li2H6 | 6.884 | 16 | −47.22567 |  | 0.0287 |
| VASP | r2scan+rvv10 | 600 | Ti1Li2H6 | 6.821 | 16 | −47.26447 | −0.013 | 0.0003 |
| VASP | r2scan+rvv10 | 600 | Ti1Li2H6 | 6.821 | 42 | −47.26431 | −0.288 | 0.0010 |
| VASP | r2scan+rvv10 (spin) | 500 | Sc6H18 | 7.458 | 8 | −157.75740 |  | 0.0726 |
| VASP | r2scan+rvv10 | 600 | Sc6H18 | 7.334 | 8 | −157.90394 | 0.070 | 0.0066 |
| VASP | r2scan+rvv10 | 600 | Sc6H18 | 7.334 | 28 | −157.92438 | −0.020 | 0.0293 |
| VASP | r2scan+rvv10 | 600 | Sc6H18 | 7.334 | 15 | −157.91675 | 0.012 | 0.0201 |
| VASP | r2scan+rvv10 | 600 | Sc6H18 | 7.334 | 32 | −157.92174 | 0.005 | 0.0222 |
| VASP | r2scan+rvv10 (spin) | 500 | Li1Ti4H10 | 7.023 | 9 | −105.41367 |  | 0.2990 |
| VASP | r2scan+rvv10 | 600 | Li1Ti4H10 | 7.028 | 18 | −105.50939 | 0.005 | 0.0072 |
| VASP | r2scan+rvv10 | 600 | Li1Ti4H10 | 7.028 | 75 | −105.50314 | 0.018 | 0.0327 |
